# A search for the whole electrode reaction for F4-1: Rb3SrCaCdCl9

Its self-consistent runs, the preliminary ones and those for corrections included. Energies and band edges depend on the cutoff and k-points, and different programs and functionals share no zero
| Program | Functional | Cutoff (eV) | Cell | Å³/atom | k-points | Energy (eV) | Pressure (GPa) | Largest force (eV/Å) |
| --- | --- | --- | --- | --- | --- | --- | --- | --- |
| VASP | r2scan+rvv10 (spin) | 500 | Ca4Rb4Cl12 | 30.157 | 5 | −231.63741 |  | 0.0134 |
| VASP | r2scan+rvv10 | 600 | Ca4Rb4Cl12 | 29.364 | 5 | −231.71191 | 0.011 | 0.0046 |
| VASP | r2scan+rvv10 | 600 | Ca4Rb4Cl12 | 29.364 | 12 | −231.71262 | 0.067 | 0.0042 |
| VASP | r2scan+rvv10 (spin) | 500 | Rb8Cd2Cl12 | 31.852 | 4 | −280.91305 |  | 0.0363 |
| VASP | r2scan+rvv10 | 600 | Rb8Cd2Cl12 | 30.891 | 2 | −280.97588 | 0.015 | 0.0103 |
| VASP | r2scan+rvv10 | 600 | Rb8Cd2Cl12 | 30.891 | 8 | −280.98028 | 0.058 | 0.0107 |
| VASP | r2scan+rvv10 (spin) | 500 | Rb4Cd4Cl12 | 27.572 | 6 | −247.49227 |  | 0.0359 |
| VASP | r2scan+rvv10 | 600 | Rb4Cd4Cl12 | 26.546 | 5 | −247.57208 | 0.017 | 0.0162 |
| VASP | r2scan+rvv10 | 600 | Rb4Cd4Cl12 | 26.546 | 16 | −247.57321 | 0.072 | 0.0140 |
| VASP | r2scan+rvv10 (spin) | 500 | Rb4Sr8Cl20 | 28.573 | 5 | −423.48500 |  | 0.0449 |
| VASP | r2scan+rvv10 | 600 | Rb4Sr8Cl20 | 27.727 | 3 | −423.58384 | 0.006 | 0.0067 |
| VASP | r2scan+rvv10 | 600 | Rb4Sr8Cl20 | 27.727 | 11 | −423.58831 | 0.066 | 0.0060 |
| VASP | r2scan+rvv10 (spin) | 500 | Ca1Cd1 | 27.646 | 10 | −32.18608 |  | 0.0000 |
| VASP | r2scan+rvv10 (spin) | 600 | Ca1Cd1 | 27.270 | 28 | −32.18356 | −0.007 | 0.0000 |
| VASP | r2scan+rvv10 (spin) | 600 | Ca1Cd1 | 27.270 | 28 | −32.18356 | −0.006 | 0.0000 |
| VASP | r2scan+rvv10 (spin) | 500 | Ca1Cd1 | 27.270 | 40 | −32.17250 |  | 0.0000 |
| VASP | r2scan+rvv10 | 500 | Ca1Cd1 | 27.270 | 40 | −32.17250 |  | 0.0000 |
| VASP | r2scan+rvv10 | 600 | Ca1Cd1 | 27.270 | 85 | −32.17355 | −0.061 | 0.0000 |
| VASP | r2scan+rvv10 (spin) | 500 | Li3Cd1 | 17.962 | 12 | −32.53094 |  | 0.0000 |
| VASP | r2scan+rvv10 | 600 | Li3Cd1 | 18.082 | 18 | −32.56748 | 0.026 | 0.0000 |
| VASP | r2scan+rvv10 | 600 | Li3Cd1 | 18.080 | 18 | −32.56828 | 0.004 | 0.0000 |
| VASP | r2scan+rvv10 | 600 | Li3Cd1 | 18.080 | 163 | −32.55827 | −0.055 | 0.0000 |
| VASP | r2scan+rvv10 (spin) | 500 | Li1Cl1 | 16.998 | 10 | −14.03082 |  | 0.0000 |
| VASP | r2scan+rvv10 | 600 | Li1Cl1 | 16.451 | 10 | −14.03993 | −0.006 | 0.0000 |
| VASP | r2scan+rvv10 | 600 | Li1Cl1 | 16.451 | 35 | −14.04104 | 0.012 | 0.0000 |
| VASP | r2scan+rvv10 (spin) | 500 | Rb8Ca2Cl12 | 33.150 | 4 | −272.76146 |  | 0.0241 |
| VASP | r2scan+rvv10 | 600 | Rb8Ca2Cl12 | 31.765 | 2 | −272.85808 | 0.043 | 0.0056 |
| VASP | r2scan+rvv10 | 600 | Rb8Ca2Cl12 | 31.765 | 8 | −272.86263 | 0.084 | 0.0050 |
| VASP | r2scan+rvv10 (spin) | 500 | Ca4Cd8 | 24.945 | 6 | −209.59281 |  | 0.0964 |
| VASP | r2scan+rvv10 | 600 | Ca4Cd8 | 24.421 | 8 | −209.07585 | 0.016 | 0.0075 |
| VASP | r2scan+rvv10 (spin) | 500 | Ca4Cd8 | 24.421 | 18 | −209.19054 |  | 0.0532 |
| VASP | r2scan+rvv10 | 500 | Ca4Cd8 | 24.421 | 18 | −209.19054 |  | 0.0531 |
| VASP | r2scan+rvv10 | 600 | Ca4Cd8 | 24.421 | 24 | −209.18818 | −0.007 | 0.0543 |
| VASP | r2scan+rvv10 | 600 | Ca4Cd8 | 24.420 | 24 | −209.23467 | 0.009 | 0.0111 |
| VASP | r2scan+rvv10 (spin) | 500 | Li2Cd2 | 18.694 | 8 | −48.62604 |  | 0.0000 |
| VASP | r2scan+rvv10 | 600 | Li2Cd2 | 18.413 | 10 | −48.59906 | −0.004 | 0.0000 |
| VASP | r2scan+rvv10 (spin) | 500 | Li2Cd2 | 18.413 | 20 | −48.58553 |  | 0.0000 |
| VASP | r2scan+rvv10 | 500 | Li2Cd2 | 18.413 | 20 | −48.58490 |  | 0.0000 |
| VASP | r2scan+rvv10 | 600 | Li2Cd2 | 18.413 | 72 | −48.61948 | −0.465 | 0.0000 |
